# Photoelasticity for F1-2: Na2Li2TiSiF12

Its self-consistent runs, the preliminary ones and those for corrections included. Energies and band edges depend on the cutoff and k-points, and different programs and functionals share no zero. A gap that is reported also takes in k-points off these meshes
| Program | Functional | Cutoff (eV) | Cell | Å³/atom | k-points | Energy (eV) | Band edges on its mesh (eV) | Pressure (GPa) | Largest force (eV/Å) |
| --- | --- | --- | --- | --- | --- | --- | --- | --- | --- |
| VASP | r2scan+rvv10 | 600 | Na2Li2Ti1Si1F12 | 11.313 | 20 | −134.21996 |  | 0.004 | 0.0247 |
| Our DFT code | r2scan+rvv10 | 500 | Na2Li2Ti1Si1F12 | 11.313 | 20 | −16268.45106 | 0.1913 5.5621 | 0.101 | 0.0513 |
| Our DFT code | r2scan+rvv10 | 500 | Na2Li2Ti1Si1F12 | 11.352 | 20 | −16268.45189 | 0.1665 5.5251 | 0.008 | 0.0031 |
| Our DFT code | r2scan+rvv10 | 500 | Na2Li2Ti1Si1F12 | 11.352 | 68 | −16268.45206 | 0.1665 5.5251 | 0.008 | 0.0031 |
| Our DFT code | r2scan+rvv10 | 500 | Na2Li2Ti1Si1F12 | 11.352 | 20 | −16268.45189 | 0.1665 5.5251 |  |  |
| Our DFT code | r2scan | 500 | Na2Li2Ti1Si1F12 | 11.352 | 20 | −16274.86378 | 0.1684 5.5276 |  |  |
| Our DFT code | r2scan+rvv10 | 500 | Na2Li2Ti1Si1F12 | 11.352 | 32 | −16268.45193 |  | 0.005 | 0.0030 |
| Our DFT code | r2scan+rvv10 | 500 | Na2Li2Ti1Si1F12 | 11.522 | 32 | −16268.42855 |  | −1.563 | 0.2476 |
| Our DFT code | r2scan+rvv10 | 500 | Na2Li2Ti1Si1F12 | 11.182 | 32 | −16268.42739 |  | 1.695 | 0.2581 |
| Our DFT code | r2scan+rvv10 | 500 | Na2Li2Ti1Si1F12 | 11.522 | 32 | −16268.42472 |  | −1.612 | 0.3498 |
| Our DFT code | r2scan+rvv10 | 500 | Na2Li2Ti1Si1F12 | 11.182 | 32 | −16268.42303 |  | 1.778 | 0.3920 |
| Our DFT code | r2scan+rvv10 | 500 | Na2Li2Ti1Si1F12 | 11.521 | 46 | −16268.40512 |  | −1.576 | 0.4500 |
| Our DFT code | r2scan+rvv10 | 500 | Na2Li2Ti1Si1F12 | 11.180 | 46 | −16268.40165 |  | 1.813 | 0.5198 |
| Our DFT code | r2scan+rvv10 | 500 | Na2Li2Ti1Si1F12 | 11.349 | 46 | −16268.39798 |  | 0.151 | 0.4398 |
| Our DFT code | r2scan+rvv10 | 500 | Na2Li2Ti1Si1F12 | 11.349 | 46 | −16268.39785 |  | 0.111 | 0.4655 |
| Our DFT code | r2scan | 500 | Na2Li2Ti1Si1F12 | 11.352 | 28 | −16274.86389 | 0.1684 5.5276 |  |  |
| Our DFT code | r2scan | 500 | Na2Li2Ti1Si1F12 | 11.522 | 28 | −16274.87436 | 0.0403 5.3939 |  |  |
| Our DFT code | r2scan | 500 | Na2Li2Ti1Si1F12 | 11.182 | 28 | −16274.83595 | 0.3025 5.6665 |  |  |
| Our DFT code | r2scan | 500 | Na2Li2Ti1Si1F12 | 11.522 | 28 | −16274.87048 | 0.0590 5.3831 |  |  |
| Our DFT code | r2scan | 500 | Na2Li2Ti1Si1F12 | 11.182 | 28 | −16274.83247 | 0.2839 5.6761 |  |  |
| Our DFT code | r2scan | 500 | Na2Li2Ti1Si1F12 | 11.521 | 36 | −16274.86233 | 0.0410 5.3880 |  |  |
| Our DFT code | r2scan | 500 | Na2Li2Ti1Si1F12 | 11.180 | 36 | −16274.82478 | 0.3093 5.6766 |  |  |
| Our DFT code | r2scan | 500 | Na2Li2Ti1Si1F12 | 11.349 | 36 | −16274.84755 | 0.1547 5.5384 |  |  |
| Our DFT code | r2scan | 500 | Na2Li2Ti1Si1F12 | 11.349 | 36 | −16274.84744 | 0.1939 5.5219 |  |  |
